# A search for the first reaction for F1-1: BaReMo5

Its self-consistent runs, the preliminary ones and those for corrections included. Energies and band edges depend on the cutoff and k-points, and different programs and functionals share no zero
| Program | Functional | Cutoff (eV) | Cell | Å³/atom | k-points | Energy (eV) | Pressure (GPa) | Largest force (eV/Å) |
| --- | --- | --- | --- | --- | --- | --- | --- | --- |
| VASP | r2scan+rvv10 (spin) | 500 | Re24Mo5 | 15.180 | 4 | −1426.47902 |  | 0.2404 |
| VASP | r2scan+rvv10 | 600 | Re24Mo5 | 15.059 | 4 | −1426.83970 | 0.002 | 0.0057 |
| VASP | r2scan+rvv10 (spin) | 500 | Re24Mo5 | 15.059 | 8 | −1426.44969 |  | 0.0378 |
| VASP | r2scan+rvv10 | 500 | Re24Mo5 | 15.059 | 8 | −1426.44972 |  | 0.0390 |
| VASP | r2scan+rvv10 | 600 | Re24Mo5 | 15.059 | 10 | −1426.73277 | −0.006 | 0.0755 |
| VASP | r2scan+rvv10 (spin) | 500 | K6Cl5 | 34.375 | 8 | −99.92117 |  | 0.0998 |
| VASP | r2scan+rvv10 (spin) | 600 | K6Cl5 | 33.472 | 8 | −99.96918 | −0.010 | 0.0021 |
| VASP | r2scan+rvv10 | 500 | K6Cl5 | 33.472 | 10 | −99.70749 |  | 0.0507 |
| VASP | r2scan+rvv10 (spin) | 500 | K6Cl5 | 33.472 | 10 | −99.95143 |  | 0.0018 |
| VASP | r2scan+rvv10 (spin) | 600 | K6Cl5 | 33.472 | 24 | −99.97037 | 0.072 | 0.0021 |
| VASP | r2scan+rvv10 (spin) | 500 | Cl4K2 | 32.217 | 12 | −48.71531 |  | 0.0514 |
| VASP | r2scan+rvv10 | 600 | Cl4K2 | 30.913 | 9 | −48.74964 | −0.007 | 0.0246 |
| VASP | r2scan+rvv10 | 600 | Cl4K2 | 30.913 | 36 | −48.74955 | 0.051 | 0.0250 |
| VASP | r2scan+rvv10 (spin) | 500 | K1Cl1 | 31.008 | 8 | −18.44474 |  | 0.0000 |
| VASP | r2scan+rvv10 | 600 | K1Cl1 | 30.236 | 8 | −18.45050 | 0.006 | 0.0000 |
| VASP | r2scan+rvv10 | 600 | K1Cl1 | 30.236 | 20 | −18.45070 | 0.048 | 0.0000 |
| VASP | r2scan+rvv10 (spin) | 500 | K2Cl2 | 31.066 | 15 | −36.77317 |  | 0.0047 |
| VASP | r2scan+rvv10 | 600 | K2Cl2 | 30.262 | 12 | −36.78520 | 0.008 | 0.0013 |
| VASP | r2scan+rvv10 | 600 | K2Cl2 | 30.262 | 40 | −36.78557 | 0.052 | 0.0022 |
| VASP | r2scan+rvv10 (spin) | 500 | K4Cl4 | 31.226 | 10 | −73.54196 |  | 0.0143 |
| VASP | r2scan+rvv10 | 600 | K4Cl4 | 30.250 | 8 | −73.57086 | 0.040 | 0.0034 |
| VASP | r2scan+rvv10 | 600 | K4Cl4 | 30.250 | 24 | −73.57118 | 0.063 | 0.0037 |
| VASP | r2scan+rvv10 (spin) | 500 | Ba4Cl8 | 29.701 | 8 | −191.42531 |  | 0.0569 |
| VASP | r2scan+rvv10 | 600 | Ba4Cl8 | 28.907 | 6 | −191.47069 | 0.034 | 0.0091 |
| VASP | r2scan+rvv10 | 600 | Ba4Cl8 | 28.907 | 18 | −191.47476 | 0.089 | 0.0081 |
